# Thermodynamic integration for S3: RbMgAuBr4

Its self-consistent runs, the preliminary ones and those for corrections included. Energies and band edges depend on the cutoff and k-points, and different programs and functionals share no zero
| Program | Functional | Cutoff (eV) | Cell | Å³/atom | k-points | Energy (eV) | Pressure (GPa) | Largest force (eV/Å) |
| --- | --- | --- | --- | --- | --- | --- | --- | --- |
| VASP | r2scan+rvv10 | 600 | Rb4Mg4Au4Br16 | 29.873 | 10 | −523.32372 | 0.013 | 0.0234 |
| VASP | r2scan+rvv10 | 600 | Rb8Mg8Au8Br32 | 44.702 | 3 | −1033.32839 | −0.908 | 1.5755 |
| VASP | r2scan+rvv10 | 600 | Rb8Mg8Au8Br32 | 44.251 | 3 | −1030.84072 | −0.421 | 3.1703 |
| VASP | r2scan+rvv10 | 600 | Rb8Mg8Au8Br32 | 45.835 | 3 | −1032.45505 | −0.805 | 2.5902 |
| VASP | r2scan+rvv10 | 600 | Rb8Mg8Au8Br32 | 30.131 | 3 | −1044.69466 | 0.496 | 1.5316 |
| VASP | r2scan+rvv10 | 600 | Rb8Mg8Au8Br32 | 64.071 | 3 | −1024.47831 | −0.548 | 3.0835 |
| VASP | r2scan+rvv10 | 600 | Rb8Mg8Au8Br32 | 48.140 | 3 | −1027.15838 | −0.625 | 4.7929 |
| VASP | r2scan+rvv10 | 600 | Rb8Mg8Au8Br32 | 35.014 | 3 | −1038.82861 | −0.342 | 2.1305 |
| VASP | r2scan+rvv10 | 600 | Rb8Mg8Au8Br32 | 32.309 | 3 | −1041.07179 | 0.032 | 1.9577 |
| VASP | r2scan+rvv10 | 600 | Rb8Mg8Au8Br32 | 52.205 | 3 | −1027.88208 | −0.564 | 2.9741 |
| VASP | r2scan+rvv10 | 600 | Rb8Mg8Au8Br32 | 33.576 | 3 | −1042.27807 | −1.048 | 1.2252 |
| VASP | r2scan+rvv10 | 600 | Rb8Mg8Au8Br32 | 30.884 | 3 | −1044.63428 | −0.504 | 1.3521 |
| VASP | r2scan+rvv10 | 600 | Rb8Mg8Au8Br32 | 31.538 | 3 | −1042.63382 | −0.165 | 2.6276 |
| VASP | r2scan+rvv10 | 600 | Rb8Mg8Au8Br32 | 47.524 | 3 | −1028.73408 | −0.305 | 2.0745 |
